# Excerpts of the magnetic runs: KEr3Te3Br18Cl4 (part 1 of 2)

The nominal charges in KEr3Te3Br18Cl4 are K +1, Er +3, Te +4, Br -1 and Cl -1.

Starting structure, polymorph F3 (state F3-1), from a relaxation in r²SCAN+rVV10 that was later run again
atoms  volume (Å³ an atom)
29     34.246

Our DFT code, linear response in r²SCAN+U, polymorph F3, in a first state, with U in = Er 4.0 eV, cell repeated 1×1×1
Crystal: 29 atoms, lattice volume = 993.142 Å³
The response gave no U.

Mean energy of the shell's filled levels (eV), polymorph F3, and the U at which r²SCAN+U meets HSE06: U in + (HSE06 − at U in) / (at U in + 1 − at U in)
element  measured from                       HSE06  at U in  at U in + 1  U (eV)
Er       the mean of the filled Br p levels  -4.09  -4.17    -4.729       3.86

Our DFT code, linear response in r²SCAN+U, polymorph F3, in the lowest state of the search below, with U in = Er 3.86 eV, cell repeated 1×1×1
Crystal: 29 atoms, lattice volume = 993.142 Å³
Er (atom 26 and its equivalents): n₀ = 10.9936, χ₀ = -0.0167 eV⁻¹, χ = -0.0167 eV⁻¹, U = 0.193 eV
Er (atom 27 and its equivalents): n₀ = 10.9928, χ₀ = -0.0158 eV⁻¹, χ = -0.0158 eV⁻¹, U = 0.170 eV
Er (atom 28 and its equivalents): n₀ = 10.9927, χ₀ = -0.0162 eV⁻¹, χ = -0.0162 eV⁻¹, U = 0.187 eV

Mean energy of the shell's filled levels (eV), polymorph F3, and the U at which r²SCAN+U meets HSE06: U in + (HSE06 − at U in) / (at U in + 1 − at U in)
element  measured from                       HSE06   at U in  at U in + 1  U (eV)
Er       the mean of the filled Br p levels  -4.091  -4.072   -4.637       3.89

U by element, polymorph F3. The U used comes from the state before the last search, as the mean over that element's sites, and the last column is how far it moves when recalculated in that search's lowest state
element  U used (eV)  from              change (eV)
Er       3.86         matched to HSE06  0.03

Occupation-matrix control in r²SCAN+U, polymorph F3, Er with 11 electrons: 36 of 36 starts converged (its two orbital bases give 63 distinct high-spin fillings), and the lowest 10 are listed.
  
start                                                                         above lowest (eV an ion)  gap (eV)  moments (μB)
↑ x3 y3 z3 x(y2-z2) y(z2-x2) z(x2-y2) xyz, ↓ z3 x(y2-z2) y(z2-x2) xyz         0.0000                    2.42      Er |m| 3.00 to 3.00
↑ x3 y3 z3 x(y2-z2) y(z2-x2) z(x2-y2) xyz, ↓ y3 x(y2-z2) z(x2-y2) xyz         0.0000                    2.42      Er |m| 3.00 to 3.00
↑ z3 xz2 yz2 z(x2-y2) xyz x(x2-3y2) y(3x2-y2), ↓ z3 xz2 yz2 x(x2-3y2)         0.0000                    2.42      Er |m| 3.00 to 3.00
↑ z3 xz2 yz2 z(x2-y2) xyz x(x2-3y2) y(3x2-y2), ↓ z3 xz2 yz2 y(3x2-y2)         0.0000                    2.42      Er |m| 3.00 to 3.00
↑ x3 y3 z3 x(y2-z2) y(z2-x2) z(x2-y2) xyz, ↓ x3 y3 z3 z(x2-y2)                0.0000                    2.42      Er |m| 3.00 to 3.00
↑ x3 y3 z3 x(y2-z2) y(z2-x2) z(x2-y2) xyz, ↓ x3 y(z2-x2) z(x2-y2) xyz         0.0001                    2.42      Er |m| 3.00 to 3.00
↑ z3 xz2 yz2 z(x2-y2) xyz x(x2-3y2) y(3x2-y2), ↓ yz2 xyz x(x2-3y2) y(3x2-y2)  0.0192                    2.42      Er |m| 3.00 to 3.00
↑ z3 xz2 yz2 z(x2-y2) xyz x(x2-3y2) y(3x2-y2), ↓ yz2 z(x2-y2) xyz x(x2-3y2)   0.0221                    2.42      Er |m| 3.00 to 3.00
↑ z3 xz2 yz2 z(x2-y2) xyz x(x2-3y2) y(3x2-y2), ↓ z3 yz2 xyz x(x2-3y2)         0.0223                    2.42      Er |m| 3.00 to 3.00
↑ z3 xz2 yz2 z(x2-y2) xyz x(x2-3y2) y(3x2-y2), ↓ z3 xz2 xyz y(3x2-y2)         0.0253                    2.42      Er |m| 3.00 to 3.00

The routes to the ground state at that U, polymorph F3. Each is named for its start, which the run is free to leave. The fillings tried have the nominal charge's count of electrons, or one within an electron of it. Where none of them beat the state that the search began with, an element's lowest filling is that state's
route                          E (eV)         gap (eV)  moments (μB)
lowest of all                  -113467.89364  2.422     Er +3.00,+3.00,+3.00
each element's lowest filling  -113467.89364  2.421     Er +3.00,+3.00,+3.00
Our code's search              -113467.89364  2.422     Er +3.00,+3.00,+3.00
U-ramping                      not converged            none

Unlike fillings after relaxation of the cell and atoms in r²SCAN+U+D4, polymorph F3. The spin orders are calculated on filling 2
state      atoms  volume (Å³ an atom)  space group  E (eV)         gap (eV)  moments (μB)
filling 1  29     35.982               P1           -113470.24695  2.571     Er +3.00,+3.00,+3.00
filling 2  29     35.976               P1           -113470.24702  2.567     Er +3.00,+3.00,+3.00

The primitive cell to which the supercells and wavevectors below refer, and its spins, polymorph F3
a =   8.5757   0.0178   0.2104  (Å; length 8.578)
b =   0.9837  10.2408   0.2204  (Å; length 10.290)
c =   0.5504   1.1373  11.9175  (Å; length 11.984)
element  fractional position   moment (μB)
Er       0.3038 0.5051 0.7553  +3.00
Er       0.5750 0.7090 0.5575  +3.00
Er       0.0839 0.6754 0.4545  +3.00

Collinear spin orders in r²SCAN+U, polymorph F3: the lowest 14 of 22, each against parallel spins in its own supercell (rows of the matrix on the primitive cell)
supercell    spins   above parallel (meV a primitive cell)  gap (eV)
100/020/001  uddduu  -0.312                                 2.61
100/011/002  uddduu  -0.299                                 2.61
100/010/001  udd     -0.293                                 2.60
101/011/002  uddduu  -0.200                                 2.57
101/010/002  uddduu  -0.174                                 2.57
101/011/002  ududud  -0.173                                 2.57
101/010/002  ududud  -0.173                                 2.57
200/010/001  uddduu  -0.171                                 2.57
200/010/001  ududud  -0.151                                 2.57
100/020/001  ududud  -0.056                                 2.61
110/020/001  uudddu  -0.048                                 2.57
101/011/002  uudddu  -0.044                                 2.57
100/011/002  ududud  -0.041                                 2.61
101/010/002  uudddu  -0.038                                 2.57

The order that is called the lowest from here on, polymorph F3
udd in 100/010/001
It lies 0.019 meV a primitive cell above uddduu in 100/020/001, and is taken because a near-tie goes to the earlier supercell in a fixed list, and to parallel spins.

Orders of polymorph F3 that are left out of that ranking and of the fit
supercell    spins   above parallel (meV a primitive cell)  why
100/010/002  uddduu  -0.036                                 It lies far off the others' fit, as when an f shell's orbitals turn.

Heisenberg fit, E = −Σ J s·s′ over pairs of unit spins within 9.5 Å, polymorph F3: 22 orders, rms energy 0.153 meV, rms miss of an order that is left out 0.016 meV
pair   distance (Å)  pairs a cell  J (meV)         error (meV)
Er–Er  3.80–3.80     1             -0.105          0.003
Er–Er  4.29–4.29     1             -0.040          0.003
Er–Er  4.44–4.44     1             0.055           0.003
Er–Er  4.53–4.53     1             0.029           0.003
Er–Er  6.89–6.89     1             -0.003          0.002
Er–Er  7.63–7.63     1             not determined
Er–Er  8.58–8.58     3             not determined
Er–Er  8.80–8.80     1             not determined
Er–Er  8.85–8.85     1             not determined

Our DFT code, HSE06, polymorph F3, the lowest order, run in supercell 100/011/002
Crystal: 58 atoms, lattice volume = 2086.625 Å³
Magnetization: -6.0000 μB (274.0000 up, 280.0000 down)
Absolute magnetization: 18.2120 μB (∫|ρ↑−ρ↓|, with the PAW one-centre terms)
E sigma→0 (E₀):  -226477.640523 eV

Our DFT code, HSE06, polymorph F3, a rival (uddduu in 100/011/002), run in supercell 100/011/002
Crystal: 58 atoms, lattice volume = 2086.625 Å³
Magnetization: 0.0000 μB (277.0000 up, 277.0000 down)
Absolute magnetization: 18.2116 μB (∫|ρ↑−ρ↓|, with the PAW one-centre terms)
E sigma→0 (E₀):  -226477.640531 eV

That rival above the lowest order, polymorph F3. It is the closest among the orders that fit one supercell with the lowest, kept their moments before the hybrid and differ from it in the fitted pairs' alignments. The hybrid's difference is rounded to a hundredth of a meV
functional  meV a primitive cell
r²SCAN+U    -0.006
HSE06       -0.000
other orders that lie below that rival in r²SCAN+U and weren't run in HSE06: 1, the nearest within 0.019 meV of the lowest

Classical Monte Carlo on the fitted couplings, without anisotropy, polymorph F3. Those that aren't determined keep the damped fit's own values. The order parameter m is the root of the spins' share in their strongest wavevector, and the other columns are the largest cell's. χ is from the net moment's mean square with nothing subtracted, so in a cell with a net moment it grows with the cell
T (K)   m, 432 spins  m, 1152 spins  m, 3600 spins  C (k_B a spin)  χ (μB/T a spin)  net moment / saturation  wavevector
0.015   0.391         0.337          0.220          1.06            697              0.038                    0 0.1 0
0.0199  0.411         0.307          0.214          1.06            202              0.022                    0 0.5 0
0.0263  0.423         0.291          0.217          0.93            204              0.025                    0 0.5 0.1
0.035   0.406         0.294          0.208          0.92            188              0.029                    0 0.4 0
0.0464  0.409         0.281          0.202          1.10            225              0.036                    0 0.5 0.1
0.0616  0.365         0.283          0.189          0.92            61               0.021                    0 0.1 0.8
0.0817  0.366         0.265          0.174          1.29            65.1             0.026                    0 0 0.2

Peaks in that Monte Carlo, polymorph F3
spins  peak of m's variance (K)  maximum of smoothed C (K)  its height (k_B a spin)
432    0.06                      0.0375                     1.12
1152   0.04                      0.0326                     1.10
3600   0.04                      0.0817                     1.12
peak of m's variance for 8 sets of couplings drawn from the fit's errors, each cooled through half as many temperatures, 432 spins (K): 0.02, 0.03, 0.04, 0.05, 0.03, 0.02, 0.05, 0.04
their standard deviation (K): 0.01
m at the lowest temperature (0.015 K), from the smallest cell to the largest: 0.391, 0.337, 0.220
the largest cell's strongest wavevector at the 14 temperatures below the peak: 0 0.1 0.9 at 2; 0 0.5 0 at 2; 0 0.5 0.1 at 2; 0 0.1 0 at 1; others at 7
its highest m there: 0.226, too low to establish an order with one wavevector

The lowest order after its own relaxation in r²SCAN+U+D4, polymorph F3
state         atoms  volume (Å³ an atom)  space group  E (eV)         gap (eV)  moments (μB)
lowest order  29     35.976               P1           -113470.24731  2.567     Er +3.00,-3.00,-3.00



Our DFT code, the lowest of the runs with spin–orbit coupling, polymorph F3. Fully relativistic potentials give this energy a zero of its own.
  R²SCAN+U gives a shell that isn't half full too little orbital moment, in an f shell by several times, so its orbital and total
  moments here are unreliable
Magnetization: |M| = 2.9510 μB,  M = (-2.0865, +0.0002, -2.0869) μB
E sigma→0 (E₀):  -113304.053360 eV
--- Hubbard shell moments (per corrected site; Tr N in electrons; μ in μ_B) ---
  shell 0 (Er): Tr N=10.9939  μ_S=(+2.0545, -0.0000, +2.0546)  μ_L=(+0.6889, -0.0005, +0.6901)  μ=(+2.7435, -0.0006, +2.7446)
  shell 1 (Er): Tr N=10.9935  μ_S=(-2.0555, +0.0000, -2.0555)  μ_L=(-0.6901, -0.0004, -0.6903)  μ=(-2.7457, -0.0004, -2.7458)
  shell 2 (Er): Tr N=10.9928  μ_S=(-2.0553, +0.0001, -2.0555)  μ_L=(-0.6888, +0.0017, -0.6932)  μ=(-2.7441, +0.0018, -2.7488)

Our DFT code, high-frequency dielectric tensor by linear response in HSE06, polymorph F3, and the hybrid's share of exact exchange
  3.547   -0.059   -0.085
 -0.059    3.450   -0.056
 -0.085   -0.055    3.640
3 / trace = 3 / 10.637 = 0.282
Our DFT code warned that the k-mesh looks too coarse for this response.



Starting structure, polymorph S542 (state S530), from a relaxation in r²SCAN+rVV10 that was later run again
atoms  volume (Å³ an atom)
58     35.160

Our DFT code, linear response in r²SCAN+U, polymorph S542, in a first state, with U in = Er 4.0 eV, cell repeated 1×1×1
Crystal: 58 atoms, lattice volume = 2039.304 Å³
The response gave no U.

Mean energy of the shell's filled levels (eV), polymorph S542, and the U at which r²SCAN+U meets HSE06: U in + (HSE06 − at U in) / (at U in + 1 − at U in)
element  measured from                       HSE06  at U in  at U in + 1  U (eV)
Er       the mean of the filled Br p levels  -4.04  -4.088   -4.652       3.91

Our DFT code, linear response in r²SCAN+U, polymorph S542, in the lowest state of the search below, with U in = Er 3.91 eV, cell repeated 1×1×1
Crystal: 58 atoms, lattice volume = 2039.304 Å³
Er (atom 52 and its equivalents): n₀ = 10.9956, χ₀ = -0.0163 eV⁻¹, χ = -0.0162 eV⁻¹, U = 0.254 eV
Er (atom 53 and its equivalents): n₀ = 10.9952, χ₀ = -0.0166 eV⁻¹, χ = -0.0165 eV⁻¹, U = 0.232 eV
Er (atom 54 and its equivalents): n₀ = 10.9953, χ₀ = -0.0164 eV⁻¹, χ = -0.0163 eV⁻¹, U = 0.239 eV
Er (atom 55 and its equivalents): n₀ = 10.9963, χ₀ = -0.0171 eV⁻¹, χ = -0.0170 eV⁻¹, U = 0.232 eV
Er (atom 56 and its equivalents): n₀ = 10.9946, χ₀ = -0.0152 eV⁻¹, χ = -0.0152 eV⁻¹, U = 0.278 eV
Er (atom 57 and its equivalents): n₀ = 10.9950, χ₀ = -0.0160 eV⁻¹, χ = -0.0160 eV⁻¹, U = 0.220 eV

Mean energy of the shell's filled levels (eV), polymorph S542, and the U at which r²SCAN+U meets HSE06: U in + (HSE06 − at U in) / (at U in + 1 − at U in)
element  measured from                       HSE06  at U in  at U in + 1  U (eV)
Er       the mean of the filled Br p levels  -4.04  -4.045   -4.61        3.9

U by element, polymorph S542. The U used comes from the state before the last search, as the mean over that element's sites, and the last column is how far it moves when recalculated in that search's lowest state
element  U used (eV)  from              change (eV)
Er       3.91         matched to HSE06  -0.01

Occupation-matrix control in r²SCAN+U, polymorph S542, Er with 11 electrons: 63 of 63 starts converged (its two orbital bases give 63 distinct high-spin fillings), and the lowest 10 are listed. Heights are counted from the state that the search began with, which lies below them all.
  
start                                                                        above lowest (eV an ion)  gap (eV)  moments (μB)
↑ z3 xz2 yz2 z(x2-y2) xyz x(x2-3y2) y(3x2-y2), ↓ xz2 yz2 z(x2-y2) xyz        0.0001                    2.24      Er |m| 2.99 to 3.00
↑ x3 y3 z3 x(y2-z2) y(z2-x2) z(x2-y2) xyz, ↓ z3 x(y2-z2) y(z2-x2) xyz        0.0001                    2.24      Er |m| 2.99 to 3.00
↑ x3 y3 z3 x(y2-z2) y(z2-x2) z(x2-y2) xyz, ↓ y3 x(y2-z2) z(x2-y2) xyz        0.0001                    2.24      Er |m| 2.99 to 3.00
↑ x3 y3 z3 x(y2-z2) y(z2-x2) z(x2-y2) xyz, ↓ y3 z3 y(z2-x2) z(x2-y2)         0.0001                    2.24      Er |m| 2.99 to 3.00
↑ z3 xz2 yz2 z(x2-y2) xyz x(x2-3y2) y(3x2-y2), ↓ z3 xz2 yz2 x(x2-3y2)        0.0001                    2.24      Er |m| 2.99 to 3.00
↑ z3 xz2 yz2 z(x2-y2) xyz x(x2-3y2) y(3x2-y2), ↓ z3 xz2 yz2 y(3x2-y2)        0.0001                    2.24      Er |m| 2.99 to 3.00
↑ z3 xz2 yz2 z(x2-y2) xyz x(x2-3y2) y(3x2-y2), ↓ z3 xz2 z(x2-y2) xyz         0.0002                    2.24      Er |m| 2.99 to 3.00
↑ z3 xz2 yz2 z(x2-y2) xyz x(x2-3y2) y(3x2-y2), ↓ yz2 z(x2-y2) xyz x(x2-3y2)  0.0324                    2.24      Er |m| 3.00 to 3.00
↑ z3 xz2 yz2 z(x2-y2) xyz x(x2-3y2) y(3x2-y2), ↓ z3 yz2 xyz x(x2-3y2)        0.0324                    2.24      Er |m| 3.00 to 3.00
↑ z3 xz2 yz2 z(x2-y2) xyz x(x2-3y2) y(3x2-y2), ↓ xz2 z(x2-y2) xyz y(3x2-y2)  0.0325                    2.24      Er |m| 3.00 to 3.00

The routes to the ground state at that U, polymorph S542. Each is named for its start, which the run is free to leave. The fillings tried have the nominal charge's count of electrons, or one within an electron of it. Where none of them beat the state that the search began with, an element's lowest filling is that state's
route                          E (eV)         gap (eV)  moments (μB)
lowest of all                  -226935.73752  2.237     Er +2.99,+3.00,+2.99,-3.00,+2.99,+2.99
each element's lowest filling  -226935.73718  2.237     Er +2.99,+3.00,+2.99,+3.00,+2.99,+2.99
Our code's search              -226931.91027  0.748     Er +1.02,-1.01,-2.99,+3.00,-2.99,+2.99
U-ramping                      not converged            none

Unlike fillings after relaxation of the cell and atoms in r²SCAN+U+D4, polymorph S542. The spin orders are calculated on filling 2
state      atoms  volume (Å³ an atom)  space group  E (eV)         gap (eV)  moments (μB)
filling 1  58     36.256               P1           -226940.56109  2.274     Er +3.00,+3.00,+2.99,+3.00,+3.00,+3.00
filling 2  58     36.26                P1           -226940.56138  2.273     Er +3.00,+3.00,+2.99,+3.00,+3.00,+3.00

The primitive cell to which the supercells and wavevectors below refer, and its spins, polymorph S542
a =   6.9511   0.0160   0.0006  (Å; length 6.951)
b =   2.7346  15.9621  -0.0585  (Å; length 16.195)
c =   2.1437   0.3028  18.9612  (Å; length 19.084)
element  fractional position   moment (μB)
Er       0.7586 0.1190 0.8525  +3.00
Er       0.2231 0.3625 0.3253  +3.00
Er       0.5209 0.6003 0.5710  +2.99
Er       0.2739 0.8891 0.0991  +3.00
Er       0.7623 0.9634 0.0122  +3.00
Er       0.0815 0.5160 0.4888  +3.00

Collinear spin orders in r²SCAN+U, polymorph S542, with the occupation matrices held (which in tests changed such energies by up to about a third): the lowest 14 of 37, each against parallel spins in its own supercell (rows of the matrix on the primitive cell)
supercell    spins         above parallel (meV a primitive cell)  gap (eV)
100/010/002  uuududdddudu  -0.834                                 2.27
100/011/002  uuuudddddduu  -0.834                                 2.27
100/011/002  uddududuudud  -0.833                                 2.27
100/010/001  uuuudd        -0.830                                 2.27
100/010/001  uddudu        -0.829                                 2.27
100/020/001  uuududdddudu  -0.829                                 2.27
100/020/001  uddduuduuudd  -0.829                                 2.27
100/010/001  uududu        -0.788                                 2.27
100/010/001  uduudd        -0.788                                 2.27
100/010/001  uddduu        -0.715                                 2.27
100/010/001  uuudud        -0.715                                 2.27
100/010/001  uudduu        -0.676                                 2.27
100/010/001  ududud        -0.673                                 2.27
200/010/001  uduudududdud  -0.619                                 2.23

The order that is called the lowest from here on, polymorph S542
uuuudd in 100/010/001
It lies 0.005 meV a primitive cell above uuududdddudu in 100/010/002, and is taken because a near-tie goes to the earlier supercell in a fixed list, and to parallel spins.

Heisenberg fit, E = −Σ J s·s′ over pairs of unit spins within 10.0 Å, polymorph S542: 37 orders, rms energy 0.551 meV, rms miss of an order that is left out 0.026 meV
pair   distance (Å)  pairs a cell  J (meV)         error (meV)
Er–Er  3.89–3.89     1             -0.054          0.004
Er–Er  3.97–3.98     2             -0.073          0.002
Er–Er  4.04–4.07     3             -0.088          0.002
Er–Er  6.85–6.87     3             -0.001          0.002
Er–Er  6.95–6.95     6             -0.001          0.001
Er–Er  7.08–7.08     1             -0.000          0.004
Er–Er  7.83–7.83     1             0.032           0.008
Er–Er  7.91–7.91     1             -0.002          0.009
Er–Er  8.02–8.02     1             not determined
Er–Er  8.19–8.19     1             not determined
Er–Er  8.85–8.85     1             0.000           0.003
Er–Er  8.98–8.98     1             0.003           0.003
Er–Er  9.35–9.35     1             -0.000          0.003
Er–Er  9.48–9.48     1             not determined
Er–Er  9.56–9.56     1             0.003           0.003
Er–Er  9.66–9.66     1             -0.000          0.003

Our DFT code, HSE06, polymorph S542, the lowest order, run in supercell 100/010/001
Crystal: 58 atoms, lattice volume = 2103.105 Å³
Magnetization: 6.0000 μB (280.0000 up, 274.0000 down)
Absolute magnetization: 18.1916 μB (∫|ρ↑−ρ↓|, with the PAW one-centre terms)
E sigma→0 (E₀):  -226477.769308 eV

Our DFT code, HSE06, polymorph S542, a rival (uddudu in 100/010/001), run in supercell 100/010/001
Crystal: 58 atoms, lattice volume = 2103.105 Å³
Magnetization: 0.0000 μB (277.0000 up, 277.0000 down)
Absolute magnetization: 18.1914 μB (∫|ρ↑−ρ↓|, with the PAW one-centre terms)
E sigma→0 (E₀):  -226477.769315 eV

That rival above the lowest order, polymorph S542. It is the closest among the orders that fit one supercell with the lowest, kept their moments before the hybrid and differ from it in the fitted pairs' alignments. The hybrid's difference is rounded to a hundredth of a meV
functional  meV a primitive cell
r²SCAN+U    0.001
HSE06       -0.010
other orders that lie below that rival in r²SCAN+U and weren't run in HSE06: 3, the nearest within 0.003 meV of the lowest

Classical Monte Carlo on the fitted couplings, without anisotropy, polymorph S542. Those that aren't determined keep the damped fit's own values. The order parameter m is the root of the spins' share in their strongest wavevector, and the other columns are the largest cell's. χ is from the net moment's mean square with nothing subtracted, so in a cell with a net moment it grows with the cell
T (K)   m, 384 spins  m, 1152 spins  m, 3456 spins  C (k_B a spin)  χ (μB/T a spin)  net moment / saturation  wavevector
0.0232  0.668         0.595          0.499          1.06            160              0.023                    0 0 0.167
0.0309  0.589         0.611          0.470          0.96            103              0.021                    0 0 0.333
0.041   0.494         0.390          0.402          0.90            79.9             0.021                    0 0 0.167
0.0543  0.452         0.430          0.317          0.98            68.9             0.021                    0 0 0.333
0.0721  0.482         0.373          0.266          1.07            15.6             0.012                    0 0 0.167
0.0957  0.427         0.322          0.210          1.03            12.7             0.012                    0 0.167 0.333

Peaks in that Monte Carlo, polymorph S542
spins  peak of m's variance (K)  maximum of smoothed C (K)  its height (k_B a spin)
384    0.04                      0.0355                     1.21
1152   0.05                      0.0543                     1.08
3456   0.05                      0.0583                     1.15
peak of m's variance for 8 sets of couplings drawn from the fit's errors, each cooled through half as many temperatures, 384 spins (K): 0.07, 0.08, 0.08, 0.06, 0.04, 0.03, 0.09, 0.03
their standard deviation (K): 0.02
m at the lowest temperature (0.0232 K), from the smallest cell to the largest: 0.668, 0.595, 0.499
the largest cell's strongest wavevector at the 11 temperatures below the peak: 0 0 0.167 at 8; 0 0 0.333 at 3
its highest m there: 0.513, too low to establish an order with one wavevector

The lowest order after its own relaxation in r²SCAN+U+D4, polymorph S542
state         atoms  volume (Å³ an atom)  space group  E (eV)         gap (eV)  moments (μB)
lowest order  58     36.26                P1           -226940.56223  2.273     Er +3.00,+3.00,+2.99,+3.00,-3.00,-3.00



Our DFT code, the run with spin–orbit coupling, polymorph S542. Fully relativistic potentials give this energy a zero of its own.
  R²SCAN+U gives a shell that isn't half full too little orbital moment, in an f shell by several times, so its orbital and total
  moments here are unreliable
Magnetization: |M| = 5.9023 μB,  M = (+5.9023, +0.0002, +0.0001) μB
E sigma→0 (E₀):  -226608.227158 eV
--- Hubbard shell moments (per corrected site; Tr N in electrons; μ in μ_B) ---
  shell 0 (Er): Tr N=10.9956  μ_S=(+2.9055, -0.0000, -0.0001)  μ_L=(+0.9743, +0.0004, -0.0027)  μ=(+3.8798, +0.0004, -0.0028)
  shell 1 (Er): Tr N=10.9949  μ_S=(+2.9061, +0.0001, -0.0001)  μ_L=(+0.9733, +0.0025, -0.0006)  μ=(+3.8794, +0.0025, -0.0007)
  shell 2 (Er): Tr N=10.9954  μ_S=(+2.9051, -0.0000, +0.0000)  μ_L=(+0.9796, -0.0001, -0.0008)  μ=(+3.8847, -0.0001, -0.0008)
  shell 3 (Er): Tr N=10.9961  μ_S=(+2.9049, -0.0000, +0.0000)  μ_L=(+0.9800, -0.0005, -0.0000)  μ=(+3.8849, -0.0005, -0.0000)
  shell 4 (Er): Tr N=10.9945  μ_S=(-2.9064, +0.0000, -0.0000)  μ_L=(-0.9803, -0.0001, +0.0009)  μ=(-3.8868, -0.0000, +0.0009)
  (the other shells' lines are left out)

Our DFT code, high-frequency dielectric tensor by linear response in HSE06, polymorph S542, and the hybrid's share of exact exchange
  3.574    0.012    0.068
  0.012    3.230    0.013
  0.068    0.013    3.434
3 / trace = 3 / 10.238 = 0.293
Our DFT code warned that the k-mesh looks too coarse for this response.

On the structure relaxed in r2SCAN+EpsX+D4, polymorph S542 (58 atoms, P1, 35.801 Å³ an atom). The gaps are between the points of a coarse k-mesh, and so are upper limits
method and order                E (eV)         gap (eV)  net moment (μB)  moments (μB)
r2SCAN+EpsX+D4, lowest order    -226889.96638  4.038     6.0              Er +3.00,+3.00,+3.00,+3.01,-3.00,-3.00
r2SCAN+EpsX+D4, parallel spins  -226889.96579  4.038     18.0             Er +3.00,+3.00,+3.00,+3.01,+3.00,+3.00
HSE06+D4, lowest order          -226489.26633  2.96      6.0              Er +2.99,+2.99,+2.99,+2.99,-2.99,-2.99

The lowest order's own cell after that relaxation, and its moments over 0.3 μB, polymorph S542
a =   6.9370   0.0156  -0.0080  (Å; length 6.937)
b =   2.7286  15.8353  -0.0556  (Å; length 16.069)
c =   2.1158   0.3076  18.9065  (Å; length 19.027)
element  fractional position   moment (μB)
Er       0.7571 0.1209 0.8525  +3.00
Er       0.2222 0.3599 0.3249  +3.00
Er       0.5221 0.6028 0.5708  +3.00
Er       0.2755 0.8865 0.0998  +3.00
Er       0.7626 0.9629 0.0120  -3.00
Er       0.0835 0.5159 0.4881  -3.00

Starting structure, polymorph S612, as r²SCAN+rVV10 relaxed it
atoms  volume (Å³ an atom)
29     33.915

Our DFT code, linear response in r²SCAN+U, polymorph S612, in a first state, with U in = Er 4.0 eV, cell repeated 1×1×1
Crystal: 29 atoms, lattice volume = 983.546 Å³
The response gave no U.

Mean energy of the shell's filled levels (eV), polymorph S612, and the U at which r²SCAN+U meets HSE06: U in + (HSE06 − at U in) / (at U in + 1 − at U in)
element  measured from                       HSE06   at U in  at U in + 1  U (eV)
Er       the mean of the filled Br p levels  -4.098  -4.137   -4.701       3.93

Our DFT code, linear response in r²SCAN+U, polymorph S612, in the lowest state of the search below, with U in = Er 3.93 eV, cell repeated 1×1×1
Crystal: 29 atoms, lattice volume = 983.546 Å³
Er (atom 26 and its equivalents): n₀ = 10.9946, χ₀ = -0.0163 eV⁻¹, χ = -0.0162 eV⁻¹, U = 0.203 eV
Er (atom 27 and its equivalents): n₀ = 10.9918, χ₀ = -0.0153 eV⁻¹, χ = -0.0153 eV⁻¹, U = 0.157 eV
Er (atom 28 and its equivalents): n₀ = 10.9923, χ₀ = -0.0156 eV⁻¹, χ = -0.0155 eV⁻¹, U = 0.224 eV

Mean energy of the shell's filled levels (eV), polymorph S612, and the U at which r²SCAN+U meets HSE06: U in + (HSE06 − at U in) / (at U in + 1 − at U in)
element  measured from                       HSE06   at U in  at U in + 1  U (eV)
Er       the mean of the filled Br p levels  -4.098  -4.113   -4.676       3.9

U by element, polymorph S612. The U used comes from the state before the last search, as the mean over that element's sites, and the last column is how far it moves when recalculated in that search's lowest state
element  U used (eV)  from              change (eV)
Er       3.93         matched to HSE06  -0.03

Occupation-matrix control in r²SCAN+U, polymorph S612, Er with 11 electrons: 63 of 63 starts converged (its two orbital bases give 63 distinct high-spin fillings), and the lowest 10 are listed.
  
start                                                                        above lowest (eV an ion)  gap (eV)  moments (μB)
↑ z3 xz2 yz2 z(x2-y2) xyz x(x2-3y2) y(3x2-y2), ↓ xz2 yz2 z(x2-y2) xyz        0.0000                    2.65      Er |m| 3.00 to 3.00
↑ x3 y3 z3 x(y2-z2) y(z2-x2) z(x2-y2) xyz, ↓ y3 x(y2-z2) z(x2-y2) xyz        0.0000                    2.65      Er |m| 3.00 to 3.00
↑ x3 y3 z3 x(y2-z2) y(z2-x2) z(x2-y2) xyz, ↓ z3 x(y2-z2) y(z2-x2) xyz        0.0000                    2.65      Er |m| 3.00 to 3.00
↑ z3 xz2 yz2 z(x2-y2) xyz x(x2-3y2) y(3x2-y2), ↓ z3 yz2 z(x2-y2) xyz         0.0000                    2.65      Er |m| 3.00 to 3.00
↑ x3 y3 z3 x(y2-z2) y(z2-x2) z(x2-y2) xyz, ↓ x3 y(z2-x2) z(x2-y2) xyz        0.0000                    2.65      Er |m| 3.00 to 3.00
↑ z3 xz2 yz2 z(x2-y2) xyz x(x2-3y2) y(3x2-y2), ↓ z3 xz2 yz2 y(3x2-y2)        0.0000                    2.65      Er |m| 3.00 to 3.00
↑ z3 xz2 yz2 z(x2-y2) xyz x(x2-3y2) y(3x2-y2), ↓ z3 xz2 yz2 x(x2-3y2)        0.0000                    2.65      Er |m| 3.00 to 3.00
↑ z3 xz2 yz2 z(x2-y2) xyz x(x2-3y2) y(3x2-y2), ↓ z3 xz2 x(x2-3y2) y(3x2-y2)  0.0000                    2.65      Er |m| 3.00 to 3.00
↑ x3 y3 z3 x(y2-z2) y(z2-x2) z(x2-y2) xyz, ↓ x3 y3 z3 y(z2-x2)               0.0001                    2.65      Er |m| 3.00 to 3.00
↑ z3 xz2 yz2 z(x2-y2) xyz x(x2-3y2) y(3x2-y2), ↓ yz2 z(x2-y2) xyz x(x2-3y2)  0.0228                    2.65      Er |m| 3.00 to 3.00

The routes to the ground state at that U, polymorph S612. Each is named for its start, which the run is free to leave. The fillings tried have the nominal charge's count of electrons, or one within an electron of it. Where none of them beat the state that the search began with, an element's lowest filling is that state's
route                          E (eV)         gap (eV)  moments (μB)
lowest of all                  -113467.51443  2.655     Er -3.00,+3.00,+3.00
each element's lowest filling  -113467.51416  2.655     Er +3.00,+3.00,+3.00
Our code's search              -113467.51443  2.655     Er -3.00,+3.00,+3.00
U-ramping                      not converged            none

Unlike fillings after relaxation of the cell and atoms in r²SCAN+U+D4, polymorph S612. The spin orders are calculated on filling 1
state      atoms  volume (Å³ an atom)  space group  E (eV)         gap (eV)  moments (μB)
filling 1  29     34.753               P1           -113470.00285  2.68      Er +3.00,+3.00,+3.00
filling 2  29     34.749               P1           -113470.0028   2.681     Er +3.00,+3.00,+3.00

The primitive cell to which the supercells and wavevectors below refer, and its spins, polymorph S612
a =   8.7842   0.0169  -0.0241  (Å; length 8.784)
b =  -1.2568  10.7165   0.0346  (Å; length 10.790)
c =  -0.9277  -1.7248  10.7013  (Å; length 10.879)
element  fractional position   moment (μB)
Er       0.4511 0.5406 0.2431  +3.00
Er       0.7280 0.3832 0.4400  +3.00
Er       0.2623 0.4430 0.5557  +3.00

Collinear spin orders in r²SCAN+U, polymorph S612, with the occupation matrices held (which in tests changed such energies by up to about a third): the lowest 14 of 24, each against parallel spins in its own supercell (rows of the matrix on the primitive cell)
supercell    spins   above parallel (meV a primitive cell)  gap (eV)
100/010/001  udd     -0.276                                 2.72
100/020/001  uddduu  -0.275                                 2.72
100/010/002  uddduu  -0.272                                 2.72
100/011/002  uddduu  -0.272                                 2.72
200/010/001  uddduu  -0.175                                 2.68
101/010/002  uddduu  -0.172                                 2.68
101/011/002  uddduu  -0.172                                 2.68
200/010/001  uudddu  -0.118                                 2.68
101/010/002  uudddu  -0.115                                 2.68
101/011/002  uudddu  -0.115                                 2.68
101/011/002  ududud  -0.109                                 2.68
101/010/002  ududud  -0.109                                 2.68
200/010/001  ududud  -0.106                                 2.68
100/010/001  uud     -0.021                                 2.72

The order that is called the lowest from here on, polymorph S612
udd in 100/010/001

Heisenberg fit, E = −Σ J s·s′ over pairs of unit spins within 9.75 Å, polymorph S612: 24 orders, rms energy 0.142 meV, rms miss of an order that is left out 0.001 meV
pair   distance (Å)  pairs a cell  J (meV)  error (meV)
Er–Er  3.80–3.80     1             -0.061   0.000
Er–Er  4.13–4.13     1             -0.070   0.000
Er–Er  4.47–4.47     1             0.017    0.000
Er–Er  4.70–4.70     1             0.049    0.000
Er–Er  6.99–6.99     1             -0.000   0.000
Er–Er  7.41–7.41     1             -0.001   0.000
Er–Er  7.87–7.87     1             -0.004   0.000
Er–Er  8.78–8.78     3             -0.001   0.000
Er–Er  9.03–9.03     1             0.000    0.000
Er–Er  9.25–9.25     1             -0.000   0.000

Our DFT code, HSE06, polymorph S612, the lowest order, run in supercell 100/010/002
Crystal: 58 atoms, lattice volume = 2015.667 Å³
Magnetization: -6.0000 μB (274.0000 up, 280.0000 down)
Absolute magnetization: 18.2183 μB (∫|ρ↑−ρ↓|, with the PAW one-centre terms)
E sigma→0 (E₀):  -226476.902505 eV

Our DFT code, HSE06, polymorph S612, a rival (uddduu in 100/010/002), run in supercell 100/010/002
Crystal: 58 atoms, lattice volume = 2015.667 Å³
Magnetization: 0.0000 μB (277.0000 up, 277.0000 down)
Absolute magnetization: 18.2186 μB (∫|ρ↑−ρ↓|, with the PAW one-centre terms)
E sigma→0 (E₀):  -226476.902508 eV

That rival above the lowest order, polymorph S612. It is the closest among the orders that fit one supercell with the lowest, kept their moments before the hybrid and differ from it in the fitted pairs' alignments. The hybrid's difference is rounded to a hundredth of a meV
functional  meV a primitive cell
r²SCAN+U    0.004
HSE06       -0.000
other orders that lie below that rival in r²SCAN+U and weren't run in HSE06: 1, the nearest within 0.001 meV of the lowest

Classical Monte Carlo on the fitted couplings, without anisotropy, polymorph S612. The order parameter m is the root of the spins' share in their strongest wavevector, and the other columns are the largest cell's. χ is from the net moment's mean square with nothing subtracted, so in a cell with a net moment it grows with the cell
T (K)   m, 288 spins  m, 864 spins  m, 3600 spins  C (k_B a spin)  χ (μB/T a spin)  net moment / saturation  wavevector
0.0129  0.880         0.839         0.872          0.97            119              0.014                    0 0.5 0
0.0171  0.720         0.860         0.725          0.90            203              0.020                    0 0.5 0
0.0226  0.770         0.670         0.755          0.83            208              0.024                    0 0.5 0
0.0301  0.649         0.591         0.624          0.93            201              0.028                    0 0.5 0
0.0399  0.630         0.573         0.536          1.09            214              0.032                    0 0.5 0
0.0529  0.586         0.411         0.327          1.04            357              0.050                    0 0.5 0
0.0703  0.474         0.369         0.258          1.04            173              0.038                    0 0.4 0
0.0933  0.420         0.296         0.186          0.94            72.2             0.029                    0 0 0.1

Peaks in that Monte Carlo, polymorph S612
spins  peak of m's variance (K)  maximum of smoothed C (K)  its height (k_B a spin)
288    0.03                      0.0809                     1.17
864    0.03                      0.0529                     1.14
3600   0.04                      0.061                      1.14
peak of m's variance for 8 sets of couplings drawn from the fit's errors, each cooled through half as many temperatures, 288 spins (K): 0.02, 0.08, 0.06, 0.09, 0.03, 0.04, 0.01, 0.02
their standard deviation (K): 0.03
m at the lowest temperature (0.0112 K), from the smallest cell to the largest: 0.911, 0.878, 0.911
the largest cell's strongest wavevector at the 19 temperatures below the peak: 0 0.5 0 at 19
its highest m there: 0.911

The lowest order after its own relaxation in r²SCAN+U+D4, polymorph S612
state         atoms  volume (Å³ an atom)  space group  E (eV)         gap (eV)  moments (μB)
lowest order  29     34.753               P1           -113470.00313  2.68      Er +3.00,-3.00,-3.00



Our DFT code, the run with spin–orbit coupling, polymorph S612. Fully relativistic potentials give this energy a zero of its own.
  R²SCAN+U gives a shell that isn't half full too little orbital moment, in an f shell by several times, so its orbital and total
  moments here are unreliable
Magnetization: |M| = 2.9508 μB,  M = (-2.9508, -0.0002, -0.0000) μB
E sigma→0 (E₀):  -113303.737348 eV
--- Hubbard shell moments (per corrected site; Tr N in electrons; μ in μ_B) ---
  shell 0 (Er): Tr N=10.9948  μ_S=(+2.9056, -0.0000, +0.0000)  μ_L=(+0.9771, -0.0001, +0.0004)  μ=(+3.8827, -0.0001, +0.0005)
  shell 1 (Er): Tr N=10.9921  μ_S=(-2.9076, +0.0001, -0.0001)  μ_L=(-0.9757, +0.0025, -0.0016)  μ=(-3.8833, +0.0026, -0.0017)
  shell 2 (Er): Tr N=10.9916  μ_S=(-2.9080, -0.0001, +0.0001)  μ_L=(-0.9747, -0.0026, +0.0015)  μ=(-3.8827, -0.0027, +0.0016)

Our DFT code, high-frequency dielectric tensor by linear response in HSE06, polymorph S612, and the hybrid's share of exact exchange
  3.707    0.006    0.195
  0.006    3.660    0.003
  0.195    0.003    3.563
3 / trace = 3 / 10.930 = 0.274
Our DFT code warned that the k-mesh looks too coarse for this response.

On the structure relaxed in r2SCAN+EpsX+D4, polymorph S612 (29 atoms, P1, 34.557 Å³ an atom). The gaps are between the points of a coarse k-mesh, and so are upper limits
method and order                E (eV)         gap (eV)  net moment (μB)  moments (μB)
r2SCAN+EpsX+D4, lowest order    -113446.41329  4.542     -3.0             Er +3.00,-3.01,-3.01
r2SCAN+EpsX+D4, parallel spins  -113446.41304  4.542     9.0              Er +3.00,+3.01,+3.01
HSE06+D4, lowest order          -113244.42852  3.52      -3.0             Er +2.99,-2.99,-2.99

The lowest order's own cell after that relaxation, and its moments over 0.3 μB, polymorph S612
a =   8.7781   0.0257  -0.0037  (Å; length 8.778)
b =  -1.2451  10.6799  -0.0172  (Å; length 10.752)
c =  -0.9039  -1.7688  10.6893  (Å; length 10.872)
element  fractional position   moment (μB)
Er       0.4536 0.5402 0.2422  +3.00
Er       0.7299 0.3812 0.4390  -3.01
Er       0.2629 0.4426 0.5553  -3.01

Starting structure, polymorph S619, as r²SCAN+rVV10 relaxed it
atoms  volume (Å³ an atom)
58     33.548

Mean energy of the shell's filled levels (eV), polymorph S619, and the U at which r²SCAN+U meets HSE06: U in + (HSE06 − at U in) / (at U in + 1 − at U in)
element  measured from                       HSE06   at U in  at U in + 1  U (eV)
Er       the mean of the filled Br p levels  -3.996  -4.033   -4.613       3.94

Our DFT code, linear response in r²SCAN+U, polymorph S619, in the lowest state of the search below, with U in = Er 3.94 eV, cell repeated 1×1×1
Crystal: 58 atoms, lattice volume = 1945.766 Å³
Er (atom 52 and its equivalents): n₀ = 10.9941, χ₀ = -0.0161 eV⁻¹, χ = -0.0160 eV⁻¹, U = 0.180 eV
Er (atom 53 and its equivalents): n₀ = 10.9920, χ₀ = -0.0154 eV⁻¹, χ = -0.0153 eV⁻¹, U = 0.154 eV
Er (atom 54 and its equivalents): n₀ = 10.9925, χ₀ = -0.0164 eV⁻¹, χ = -0.0164 eV⁻¹, U = 0.265 eV
Er (atom 55 and its equivalents): n₀ = 10.9944, χ₀ = -0.0165 eV⁻¹, χ = -0.0164 eV⁻¹, U = 0.210 eV
Er (atom 56 and its equivalents): n₀ = 10.9924, χ₀ = -0.0156 eV⁻¹, χ = -0.0156 eV⁻¹, U = 0.150 eV
Er (atom 57 and its equivalents): n₀ = 10.9921, χ₀ = -0.0158 eV⁻¹, χ = -0.0158 eV⁻¹, U = 0.134 eV

Mean energy of the shell's filled levels (eV), polymorph S619, and the U at which r²SCAN+U meets HSE06: U in + (HSE06 − at U in) / (at U in + 1 − at U in)
element  measured from                       HSE06   at U in  at U in + 1  U (eV)
Er       the mean of the filled Br p levels  -4.051  -4.081   -4.646       3.89

U by element, polymorph S619. The U used comes from the state before the last search, as the mean over that element's sites, and the last column is how far it moves when recalculated in that search's lowest state
element  U used (eV)  from              change (eV)
Er       3.94         matched to HSE06  -0.05

Occupation-matrix control in r²SCAN+U, polymorph S619, Er with 11 electrons: 63 of 63 starts converged, and the lowest 13 end within 1 meV an ion of each other.
  
above lowest (eV an ion)  gap (eV)  moments (μB)
0.0000                    2.57      Er |m| 3.00 to 3.00

The routes to the ground state at that U, polymorph S619. Each is named for its start, which the run is free to leave. The fillings tried have the nominal charge's count of electrons, or one within an electron of it. Where none of them beat the state that the search began with, an element's lowest filling is that state's
route                          E (eV)         gap (eV)  moments (μB)
lowest of all                  -226934.9571   2.569     Er +3.00,-3.00,-3.00,-3.00,+3.00,+3.00
each element's lowest filling  -226934.95679  2.571     Er +3.00,+3.00,+3.00,+3.00,+3.00,+3.00
Our code's search              -226934.9571   2.569     Er +3.00,-3.00,-3.00,-3.00,+3.00,+3.00
U-ramping                      not converged            none

Unlike fillings after relaxation of the cell and atoms in r²SCAN+U+D4, polymorph S619. The spin orders are calculated on filling 1
state      atoms  volume (Å³ an atom)  space group  E (eV)         gap (eV)  moments (μB)
filling 1  58     34.607               P1           -226940.01121  2.578     Er +3.00,+3.00,+3.00,+3.00,+3.00,+3.00
filling 2  58     34.574               P1           -226940.01041  2.574     Er +3.00,+3.00,+3.00,+3.00,+3.00,+3.00

The primitive cell to which the supercells and wavevectors below refer, and its spins, polymorph S619
a =  10.7537  -0.0673   0.0116  (Å; length 10.754)
b =   2.7864  12.7634   0.0693  (Å; length 13.064)
c =   1.1046   3.2963  14.6224  (Å; length 15.030)
element  fractional position   moment (μB)
Er       0.4404 0.3266 0.9207  +3.00
Er       0.6041 0.5729 0.8666  +3.00
Er       0.5596 0.4059 0.1546  +3.00
Er       0.4484 0.8304 0.4115  +3.00
Er       0.6097 0.0757 0.3687  +3.00
Er       0.5462 0.9030 0.6552  +3.00

Collinear spin orders in r²SCAN+U, polymorph S619, with the occupation matrices held (which in tests changed such energies by up to about a third): the lowest 14 of 34, each against parallel spins in its own supercell (rows of the matrix on the primitive cell)
supercell    spins         above parallel (meV a primitive cell)  gap (eV)
200/010/001  udduddduuduu  -0.496                                 2.56
100/010/001  uddudd        -0.495                                 2.56
100/011/002  uduuuddudddu  -0.494                                 2.56
101/011/002  uduuuddudddu  -0.493                                 2.56
101/011/002  ududdududuud  -0.301                                 2.56
100/010/001  uddduu        -0.296                                 2.56
100/010/001  uduudd        -0.279                                 2.56
100/010/001  uuuduu        -0.278                                 2.56
100/010/001  ududuu        -0.258                                 2.56
100/010/001  uududd        -0.241                                 2.56
100/010/001  udddud        -0.228                                 2.56
100/010/001  uddddd        -0.220                                 2.56
100/010/001  ududud        -0.195                                 2.56
101/011/002  udddddduuuuu  -0.190                                 2.56
